# Band alignment by G₀W₀ for S6: PtPb3Cl10

Its self-consistent runs, the preliminary ones and those for corrections included. Energies and band edges depend on the cutoff and k-points, and different programs and functionals share no zero. A gap that is reported also takes in k-points off these meshes
| Program | Functional | Cutoff (eV) | Cell | Å³/atom | k-points | Energy (eV) | Band edges on its mesh (eV) | Pressure (GPa) | Largest force (eV/Å) |
| --- | --- | --- | --- | --- | --- | --- | --- | --- | --- |
| Our DFT code | r2scan+rvv10 | 500 | Pb6Pt2Cl20 | 26.602 | 7 | −118261.75330 | 3.6287 5.6699 | −0.016 | 0.0199 |
| Our DFT code | r2scan+rvv10 | 500 | Pb6Pt2Cl20 | 26.602 | 21 | −118261.75336 | 3.6289 5.6419 | −0.016 | 0.0201 |
| Our DFT code | r2scan+rvv10 | 500 | Pb6Pt2Cl20 | 26.602 | 7 | −118261.75330 | 3.6287 5.6699 |  |  |
| Our DFT code | r2scan+rvv10 | 500 | Cl60Pb18Pt6 | 48.429 | 4 | −354779.15972 |  | −0.310 | 1.4080 |
| Our DFT code | r2scan+rvv10 | 500 | Pb6Pt2Cl20 | 26.602 | 12 | −118261.75290 | 3.6048 5.6420 | −0.015 | 0.0201 |
| Our DFT code | r2scan+rvv10 | 500 | Cl60Pb18Pt6 | 48.429 | 9 | −354779.17504 |  | −0.302 | 1.3973 |
| Our DFT code | r2scan+rvv10 | 500 | Pb6Pt2Cl20 | 26.602 | 163 | −118261.75336 | 3.6277 5.6265 | −0.016 | 0.0201 |
| Our DFT code | r2scan+rvv10 | 500 | Cl40Pb12Pt4 | 65.639 | 4 | −236518.36232 | −2.5701 −0.9132 | −0.138 | 0.4921 |
| Our DFT code | r2scan+rvv10 | 500 | Cl40Pb12Pt4 | 65.639 | 4 | −236518.36232 | −2.5701 −0.9133 | −0.138 | 0.4921 |
| Our DFT code | r2scan+rvv10 | 500 | Pb6Pt2Cl20 | 26.602 | 12 | −118261.75230 | 3.6290 5.6420 | −0.015 | 0.0201 |
| Our DFT code | r2scan+rvv10 | 500 | Cl60Pt6Pb18 | 43.250 | 4 | −354781.24974 | 0.2655 0.7454 | −0.229 | 1.2258 |
| Our DFT code | r2scan+rvv10 | 500 | Pb6Pt2Cl20 | 26.602 | 10 | −118261.75296 | 3.5999 5.6419 | −0.015 | 0.0201 |
| Our DFT code | r2scan+rvv10 | 500 | Pb18Cl60Pt6 | 45.909 | 4 | −354778.44922 | 0.3736 1.2783 | −0.379 | 1.9887 |
| Our DFT code | r2scan+rvv10 | 500 | Pb6Pt2Cl20 | 26.602 | 10 | −118261.75190 | 3.6288 5.6420 | −0.015 | 0.0201 |
| Our DFT code | r2scan+rvv10 | 500 | Cl60Pb18Pt6 | 52.626 | 4 | −354780.27385 | −1.5573 0.0283 | −0.070 | 0.4384 |
| Our DFT code | r2scan+rvv10 | 500 | Pb6Pt2Cl20 | 26.602 | 6 | −118261.75223 | 3.6287 5.6268 | −0.015 | 0.0200 |
| VASP | r2scan+rvv10 | 600 | Pb6Pt2Cl20 | 26.602 | 7 | −582.69140 |  | 0.100 | 0.0188 |

Further known sources of error: the limited number of empty bands.
